# A search for the first reaction for S1: Y2Ta2Po

Its self-consistent runs, the preliminary ones and those for corrections included. Energies and band edges depend on the cutoff and k-points, and different programs and functionals share no zero. More runs aren't shown, and the results use them
| Program | Functional | Cutoff (eV) | Cell | Å³/atom | k-points | Energy (eV) | Pressure (GPa) | Largest force (eV/Å) |
| --- | --- | --- | --- | --- | --- | --- | --- | --- |
| VASP | r2scan+rvv10 (spin) | 500 | Ta30 | 18.439 | 5 | −1521.45746 |  | 0.0846 |
| VASP | r2scan+rvv10 | 600 | Ta30 | 18.267 | 7 | −1521.84155 | −0.011 | 0.0128 |
| VASP | r2scan+rvv10 (spin) | 500 | Ta30 | 18.267 | 12 | −1521.55462 |  | 0.0530 |
| VASP | r2scan+rvv10 | 500 | Ta30 | 18.267 | 12 | −1521.55464 |  | 0.0527 |
| VASP | r2scan+rvv10 | 600 | Ta30 | 18.267 | 18 | −1521.74567 | −0.029 | 0.0365 |
| VASP | r2scan+rvv10 (spin) | 500 | Mg4O8 | 9.434 | 8 | −85.56784 |  | 0.1088 |
| VASP | r2scan+rvv10 | 600 | Mg4O8 | 9.289 | 6 | −85.58660 | 0.085 | 0.0065 |
| VASP | r2scan+rvv10 | 600 | Mg4O8 | 9.289 | 22 | −85.58614 | 0.089 | 0.0067 |
| VASP | r2scan+rvv10 (spin) | 500 | Mg1O1 | 9.263 | 16 | −15.89598 |  | 0.0000 |
| VASP | r2scan+rvv10 | 600 | Mg1O1 | 9.173 | 16 | −15.89379 | 0.041 | 0.0000 |
| VASP | r2scan+rvv10 | 600 | Mg1O1 | 9.173 | 47 | −15.89402 | 0.042 | 0.0000 |
| VASP | r2scan+rvv10 (spin) | 500 | Mg12O12 | 9.341 | 7 | −189.66485 |  | 0.0317 |
| VASP | r2scan+rvv10 | 600 | Mg12O12 | 9.227 | 6 | −189.64492 | 0.024 | 0.0032 |
| VASP | r2scan+rvv10 | 600 | Mg12O12 | 9.227 | 14 | −189.64770 | 0.016 | 0.0028 |
| VASP | r2scan+rvv10 (spin) | 500 | Mg8O8 | 9.372 | 8 | −126.07959 |  | 0.0653 |
| VASP | r2scan+rvv10 | 600 | Mg8O8 | 9.251 | 8 | −126.07333 | 0.035 | 0.0068 |
| VASP | r2scan+rvv10 | 600 | Mg8O8 | 9.251 | 21 | −126.07379 | 0.041 | 0.0067 |
| VASP | r2scan+rvv10 (spin) | 500 | Y1Mg1 | 27.622 | 10 | −24.35120 |  | 0.0000 |
| VASP | r2scan+rvv10 | 600 | Y1Mg1 | 27.524 | 28 | −24.33811 | −0.002 | 0.0000 |
| VASP | r2scan+rvv10 (spin) | 500 | Y1Mg1 | 27.524 | 40 | −24.33845 |  | 0.0000 |
| VASP | r2scan+rvv10 | 500 | Y1Mg1 | 27.524 | 40 | −24.33846 |  | 0.0000 |
| VASP | r2scan+rvv10 | 600 | Y1Mg1 | 27.524 | 85 | −24.33621 | −0.014 | 0.0000 |
| VASP | r2scan+rvv10 (spin) | 500 | Y4Mg8 | 26.065 | 6 | −113.88049 |  | 0.0823 |
| VASP | r2scan+rvv10 (spin) | 600 | Y4Mg8 | 25.851 | 8 | −113.76753 | −0.019 | 0.0246 |
| VASP | r2scan+rvv10 | 500 | Y4Mg8 | 25.851 | 18 | −113.86209 |  | 0.0543 |
| VASP | r2scan+rvv10 (spin) | 500 | Y4Mg8 | 25.851 | 18 | −113.86201 |  | 0.0532 |
| VASP | r2scan+rvv10 (spin) | 500 | Y4Mg8 | 25.851 | 18 | −113.86209 |  | 0.0541 |
| VASP | r2scan+rvv10 (spin) | 600 | Y4Mg8 | 25.851 | 24 | −113.85396 | −0.041 | 0.0058 |
| VASP | r2scan+rvv10 (spin) | 600 | Y4Mg8 | 25.851 | 24 | −113.85404 | −0.035 | 0.0055 |
| VASP | r2scan+rvv10 (spin) | 500 | Y4Mg2 | 29.850 | 12 | −88.79751 |  | 0.0747 |
| VASP | r2scan+rvv10 | 600 | Y4Mg2 | 29.273 | 17 | −88.76876 | 0.005 | 0.0058 |
| VASP | r2scan+rvv10 (spin) | 500 | Y4Mg2 | 29.273 | 40 | −88.78115 |  | 0.0287 |
| VASP | r2scan+rvv10 | 500 | Y4Mg2 | 29.273 | 40 | −88.78116 |  | 0.0283 |
| VASP | r2scan+rvv10 | 600 | Y4Mg2 | 29.273 | 62 | −88.78016 | −0.108 | 0.0396 |
